# Thermal expansion and heat capacity: Ge2Bi3Sb3F32, polymorph S76

The nominal charges in Ge2Bi3Sb3F32 are Ge +4, Bi +3, Sb +5 and F -1.

The phonons here are calculated in the learned interatomic potential that was used for the structure search.

## Polymorph S76

The structure (P1, 40 atoms) was taken from DFT and relaxed again in the learned potential, since phonons need a structure at rest in the forces that are used. Its volume went from 13.747 to 13.950 Å³ per atom, a change of 1.5%, and the furthest that an atom moved within the cell was 0.146 Å. The conventional cell is then a = 5.511, b = 9.446 and c = 11.441 Å, with α = 98.3°, β = 98.4° and γ = 105.2°.

The force constants come from moving each of the 40 atoms of the primitive cell by ±0.02 Å along three axes, in a supercell of 2520 atoms. On a mesh of 12×6×6 wave vectors, which avoids Γ, the frequencies reach 25.33 THz and average 8.98 THz. As interpolated, the lowest is imaginary, at 0.18i THz, and the 0.01% of the modes that are imaginary or under 0.1 THz are left out of every sum.

The softest interpolated modes were calculated again in supercells that hold their wave vectors, which are given in the conventional cell's reciprocal axes.

| q | Atoms in the supercell | Lowest mode as interpolated (THz) | Calculated directly (THz) |
| --- | --- | --- | --- |
| (−1/19, 2/19, 2/19) | 760 | 0.18i | 0.19 |
| (1/6, 0, 1/6) | 240 | 0.29i | 0.40 |

The harmonic modes give the following.

| T (K) | Heat capacity at a fixed cell (J/(K mol of atoms)) | Vibrational entropy (J/(K mol of atoms)) |
| --- | --- | --- |
| 50 | 5.49 | 3.60 |
| 100 | 10.84 | 9.15 |
| 150 | 14.53 | 14.29 |
| 200 | 17.10 | 18.84 |
| 250 | 18.94 | 22.87 |
| 300 | 20.27 | 26.45 |
| 350 | 21.23 | 29.65 |
| 400 | 21.94 | 32.53 |
| 450 | 22.48 | 35.15 |
| 500 | 22.89 | 37.54 |
| 600 | 23.46 | 41.77 |
| 700 | 23.82 | 45.41 |
| 800 | 24.07 | 48.61 |
| 900 | 24.25 | 51.46 |
| 1000 | 24.37 | 54.02 |

As a test, six supercells were drawn from the harmonic phonons' own distribution of displacements, with zero-point motion. This is the rms force that the harmonic constants miss in them, as a share of the whole, at the first of 100, 300 and 600 K where it passes 40%. The test's supercell is smaller than the phonons', and has harmonic constants of its own. A large share need not shift an element's mean frequency much.

| T (K) | All atoms of S76 | F | Ge | Sb | Bi |
| --- | --- | --- | --- | --- | --- |
| 600 | 53% | 59% | 45% | 38% | 51% |

Polymorph S76's thermal expansion couldn't be calculated. To first order, warming to 300 K would strain it by 1.1% in the mean and 4.4% along one direction, and that theory is used only up to 1.7% and 3%. On the 12×6×6 mesh that gives the expansion, which can miss softer modes between its points, its lowest interpolated branch reaches 0.18i THz, and so soft a branch can make the strains from warming far too large. With the force constants interpolated between the supercell's own wave vectors, S76 has imaginary modes down to 0.29i THz, which are left out of any sum that meets them. At q = (1/6, 0, 1/6) in the conventional cell's reciprocal axes, interpolation gives 0.29i THz, and a supercell that holds that wave vector gives 0.40 THz. So that mode is an artefact of the interpolation. In S76 53% of the rms force at 600 K isn't harmonic, so its values at that temperature and above are rough. No separate long-range electric term is added to the phonons, so the splitting of longitudinal from transverse optical modes is missing at Γ and rough near it. Values above room temperature assume that the phase survives.
